# A search for the easiest sulfiding for S2: Co12PbO19

Its self-consistent runs, the preliminary ones and those for corrections included. Energies and band edges depend on the cutoff and k-points, and different programs and functionals share no zero
| Program | Functional | Cutoff (eV) | Cell | Å³/atom | k-points | Energy (eV) | Pressure (GPa) | Largest force (eV/Å) |
| --- | --- | --- | --- | --- | --- | --- | --- | --- |
| VASP | r2scan+rvv10 (spin) | 500 | Co4O6 | 8.434 | 13 | −103.94395 |  | 0.3166 |
| VASP | r2scan+rvv10 | 600 | Co4O6 | 8.364 | 10 | −104.12758 | 0.120 | 0.0287 |
| VASP | r2scan+rvv10 (spin) | 500 | Co4O6 | 9.544 | 24 | −101.66636 |  | 0.4115 |
| VASP | r2scan+rvv10 (spin) | 500 | Co4O6 | 9.544 | 24 | −101.30517 |  | 1.1535 |
| VASP | r2scan+rvv10 | 500 | Co4O6 | 8.364 | 13 | −103.95457 |  | 0.0337 |
| VASP | r2scan+rvv10 (spin) | 500 | Co4O6 | 9.544 | 24 | −101.03209 |  | 0.8519 |
| VASP | r2scan+rvv10 | 600 | Co4O6 | 8.364 | 40 | −104.12726 | 0.151 | 0.0310 |
| VASP | r2scan+rvv10 (spin) | 500 | Pb2O2 | 21.230 | 15 | −127.69111 |  | 0.1246 |
| VASP | r2scan+rvv10 | 600 | Pb2O2 | 19.863 | 9 | −127.71698 | 0.051 | 0.0001 |
| VASP | r2scan+rvv10 | 600 | Pb2O2 | 19.863 | 39 | −127.71954 | 0.023 | 0.0108 |
| VASP | r2scan+rvv10 | 600 | S1H2 | 650.000 | 1 | −14.82476 | −0.001 | 0.0001 |
| VASP | r2scan+rvv10 | 600 | S1H2 | 650.000 | 1 | −14.82476 | −0.001 | 0.0002 |
| VASP | r2scan+rvv10 | 600 | O1H2 | 650.000 | 1 | −15.06425 | −0.002 | 0.0013 |
| VASP | r2scan+rvv10 | 600 | O1H2 | 650.000 | 1 | −15.06426 | −0.002 | 0.0012 |
| VASP | r2scan+rvv10 (spin) | 500 | Co6O8 | 9.299 | 8 | −144.51949 |  | 2.2660 |
| VASP | r2scan+rvv10 (spin) | 600 | Co6O8 | 10.118 | 8 | −146.25480 | 0.175 | 0.0131 |
| VASP | r2scan+rvv10 | 500 | Co6O8 | 10.118 | 10 | −143.60265 |  | 1.1212 |
| VASP | r2scan+rvv10 (spin) | 500 | Co6O8 | 10.118 | 10 | −146.04806 |  | 0.0359 |
| VASP | r2scan+rvv10 (spin) | 500 | Co6O8 | 10.118 | 10 | −147.43660 |  | 2.3388 |
| VASP | r2scan+rvv10 (spin) | 500 | Co6O8 | 10.118 | 18 | −146.40441 |  | 0.2385 |
| VASP | r2scan+rvv10 (spin) | 500 | Co6O8 | 10.118 | 10 | −146.95617 |  | 0.2581 |
| VASP | r2scan+rvv10 (spin) | 600 | Co6O8 | 9.227 | 8 | −149.39804 | −0.068 | 0.0008 |
| VASP | r2scan+rvv10 | 500 | Co6O8 | 9.227 | 8 | −145.11267 |  | 0.6257 |
| VASP | r2scan+rvv10 (spin) | 500 | Co6O8 | 9.227 | 8 | −149.16191 |  | 0.0007 |
| VASP | r2scan+rvv10 (spin) | 500 | Co6O8 | 9.227 | 8 | −149.19752 |  | 0.0036 |
| VASP | r2scan+rvv10 (spin) | 500 | Co12O16 | 9.227 | 8 | −298.32599 |  | 0.0484 |
| VASP | r2scan+rvv10 (spin) | 500 | Co6O8 | 10.530 | 10 | −145.31087 |  | 1.7665 |
| VASP | r2scan+rvv10 (spin) | 500 | Co6O8 | 10.530 | 10 | −145.93996 |  | 1.8755 |
| VASP | r2scan+rvv10 (spin) | 500 | Co6O8 | 10.530 | 18 | −145.72187 |  | 1.2950 |
| VASP | r2scan+rvv10 (spin) | 600 | Co6O8 | 9.227 | 16 | −149.43178 | −0.048 | 0.0046 |
| VASP | r2scan+rvv10 (spin) | 500 | Co6S8 | 14.032 | 4 | −152.98926 |  | 0.7451 |
| VASP | r2scan+rvv10 (spin) | 600 | Co6S8 | 15.074 | 8 | −153.77961 | 0.097 | 0.0018 |
| VASP | r2scan+rvv10 | 500 | Co6S8 | 15.074 | 10 | −152.13222 |  | 1.0529 |
| VASP | r2scan+rvv10 (spin) | 500 | Co6S8 | 15.074 | 10 | −153.54383 |  | 0.0029 |
| VASP | r2scan+rvv10 (spin) | 500 | Co6S8 | 15.074 | 10 | −153.54383 |  | 0.0005 |
| VASP | r2scan+rvv10 (spin) | 500 | Co6S8 | 15.074 | 18 | −153.80346 |  | 0.1348 |
| VASP | r2scan+rvv10 (spin) | 500 | Co6S8 | 17.202 | 10 | −152.25235 |  | 0.5231 |
| VASP | r2scan+rvv10 (spin) | 500 | Co6S8 | 17.202 | 18 | −152.36722 |  | 0.4724 |
| VASP | r2scan+rvv10 (spin) | 500 | Co6S8 | 17.202 | 10 | −152.25236 |  | 0.5232 |
| VASP | r2scan+rvv10 (spin) | 600 | Co6S8 | 14.867 | 4 | −154.06445 | 0.021 | 0.0045 |
| VASP | r2scan+rvv10 | 600 | Co6S8 | 14.016 | 8 | −153.16455 | −0.173 | 0.0027 |
| VASP | r2scan+rvv10 (spin) | 600 | Co6S8 | 14.867 | 10 | −154.05548 | 0.043 | 0.0183 |
| VASP | r2scan+rvv10 (spin) | 500 | Pb4S4 | 26.762 | 12 | −259.18728 |  | 0.0161 |
| VASP | r2scan+rvv10 | 600 | Pb4S4 | 26.123 | 8 | −259.20565 | −0.004 | 0.0071 |
| VASP | r2scan+rvv10 | 600 | Pb4S4 | 26.123 | 27 | −258.96889 | 0.428 | 0.0062 |
| VASP | r2scan+rvv10 | 600 | Pb4S4 | 26.255 | 27 | −258.98092 | 0.034 | 0.0012 |
| VASP | r2scan+rvv10 (spin) | 500 | Pb4S4O16 | 13.362 | 9 | −384.96886 |  | 0.0626 |
| VASP | r2scan+rvv10 | 600 | Pb4S4O16 | 13.007 | 6 | −385.11654 | 0.078 | 0.0234 |
| VASP | r2scan+rvv10 | 600 | Pb4S4O16 | 13.007 | 20 | −385.11853 | 0.006 | 0.0259 |
